# Thermal expansion and heat capacity: Fr5Hg, polymorph S95

Fr5Hg is treated as an alloy, with no charges.

The potential here is PET-MAD (pet-mad-s v1.6.0), an open one that learned r²SCAN and covers these elements. It has no spin–orbit coupling, and no bar covers that. Fr is given a mass of 223.02, and the heat and damage of radioactive decay are left out.

## Polymorph S95

The structure (P1, 24 atoms) was taken from DFT and relaxed again in PET-MAD, since phonons need a structure at rest in the forces that are used. Its volume went from 93.283 to 105.798 Å³ per atom, a change of 13.4%, and the furthest that an atom moved within the cell was 0.496 Å. The conventional cell is then a = 5.432, b = 9.577 and c = 48.942 Å, with α = 86.1°, β = 90.3° and γ = 88.4°.

The force constants come from moving each of the 12 atoms of the primitive cell by ±0.02 Å along three axes, in a supercell of 144 atoms whose shortest repeat is 18.7 Å. On a mesh of 24×24×2 wave vectors, which avoids Γ, the frequencies reach 2.43 THz and average 0.98 THz. The lowest is 0.03 THz, so none is imaginary.

The harmonic modes give the following.

| T (K) | Heat capacity at a fixed cell (J/(K mol of atoms)) | Vibrational entropy (J/(K mol of atoms)) |
| --- | --- | --- |
| 50 | 22.78 | 31.61 |
| 100 | 24.33 | 48.04 |
| 150 | 24.64 | 57.98 |
| 200 | 24.75 | 65.08 |
| 250 | 24.81 | 70.61 |
| 300 | 24.84 | 75.14 |
| 350 | 24.85 | 78.97 |
| 400 | 24.87 | 82.29 |
| 450 | 24.87 | 85.22 |
| 500 | 24.88 | 87.84 |
| 600 | 24.89 | 92.38 |
| 700 | 24.89 | 96.21 |
| 800 | 24.89 | 99.54 |
| 900 | 24.90 | 102.47 |
| 1000 | 24.90 | 105.09 |

As a test, six supercells were drawn from the harmonic phonons' own distribution of displacements, with zero-point motion. This is the rms force that the harmonic constants miss in them, as a share of the whole, at the first of 100, 300 and 600 K where it passes 40%. A large share need not shift an element's mean frequency much.

| T (K) | All atoms of S95 | Hg | Fr |
| --- | --- | --- | --- |
| 100 | 61% | 53% | 65% |

Polymorph S95's thermal expansion couldn't be calculated. To first order, warming to 300 K would strain it by 3.0% in the mean and 11.4% along one direction, and that theory is used only up to 1.7% and 3%. On the 24×24×2 mesh that gives the expansion, which can miss softer modes between its points, its lowest interpolated branch reaches 0.03 THz, and so soft a branch can make the strains from warming far too large. For these phonons DFT's structure of S95 was relaxed afresh in PET-MAD, which changed it by 13.4% in volume and up to 0.50 Å in an atom's place. The phonons are those of the result, which can differ from the search's structure too. In S95 61% of the rms force at 100 K isn't harmonic, so its values at that temperature and above are rough. Values above room temperature assume that the phase survives. The electrons' heat capacity is left out.
